# A search for the first reaction for F1-1: Rb3SrCaCdCl9

Its self-consistent runs, the preliminary ones and those for corrections included. Energies and band edges depend on the cutoff and k-points, and different programs and functionals share no zero
| Program | Functional | Cutoff (eV) | Cell | Å³/atom | k-points | Energy (eV) | Pressure (GPa) | Largest force (eV/Å) |
| --- | --- | --- | --- | --- | --- | --- | --- | --- |
| VASP | r2scan+rvv10 (spin) | 500 | Ca4Rb4Cl12 | 30.157 | 5 | −231.63741 |  | 0.0134 |
| VASP | r2scan+rvv10 | 600 | Ca4Rb4Cl12 | 29.364 | 5 | −231.71191 | 0.011 | 0.0046 |
| VASP | r2scan+rvv10 | 600 | Ca4Rb4Cl12 | 29.364 | 12 | −231.71262 | 0.067 | 0.0042 |
| VASP | r2scan+rvv10 (spin) | 500 | Rb8Cd2Cl12 | 31.852 | 4 | −280.91305 |  | 0.0363 |
| VASP | r2scan+rvv10 | 600 | Rb8Cd2Cl12 | 30.891 | 2 | −280.97588 | 0.015 | 0.0103 |
| VASP | r2scan+rvv10 | 600 | Rb8Cd2Cl12 | 30.891 | 8 | −280.98028 | 0.058 | 0.0107 |
| VASP | r2scan+rvv10 (spin) | 500 | Rb4Cd4Cl12 | 27.572 | 6 | −247.49227 |  | 0.0359 |
| VASP | r2scan+rvv10 | 600 | Rb4Cd4Cl12 | 26.546 | 5 | −247.57208 | 0.017 | 0.0162 |
| VASP | r2scan+rvv10 | 600 | Rb4Cd4Cl12 | 26.546 | 16 | −247.57321 | 0.072 | 0.0140 |
| VASP | r2scan+rvv10 (spin) | 500 | Rb4Sr8Cl20 | 28.573 | 5 | −423.48500 |  | 0.0449 |
| VASP | r2scan+rvv10 | 600 | Rb4Sr8Cl20 | 27.727 | 3 | −423.58384 | 0.006 | 0.0067 |
| VASP | r2scan+rvv10 | 600 | Rb4Sr8Cl20 | 27.727 | 11 | −423.58831 | 0.066 | 0.0060 |
| VASP | r2scan+rvv10 | 600 | O1H2 | 650.000 | 1 | −15.06426 | −0.002 | 0.0012 |
| VASP | r2scan+rvv10 (spin) | 500 | H24O12 | 7.553 | 6 | −189.25167 |  | 0.1471 |
| VASP | r2scan+rvv10 | 600 | H24O12 | 7.623 | 6 | −189.36414 | 0.038 | 0.0126 |
| VASP | r2scan+rvv10 | 600 | H24O12 | 7.623 | 16 | −189.36403 | −0.232 | 0.0126 |
| VASP | r2scan+rvv10 (spin) | 500 | H24O12 | 7.799 | 6 | −189.14530 |  | 0.1302 |
| VASP | r2scan+rvv10 | 600 | H24O12 | 7.701 | 6 | −189.29033 | 0.054 | 0.0072 |
| VASP | r2scan+rvv10 | 600 | H24O12 | 7.701 | 18 | −189.29000 | −0.189 | 0.0077 |
| VASP | r2scan+rvv10 (spin) | 500 | H8O4 | 6.227 | 12 | −63.04217 |  | 0.1829 |
| VASP | r2scan+rvv10 | 600 | H8O4 | 6.065 | 12 | −63.09342 | 0.128 | 0.0228 |
| VASP | r2scan+rvv10 | 600 | H8O4 | 6.065 | 40 | −63.09322 | −0.156 | 0.0229 |
| VASP | r2scan+rvv10 (spin) | 500 | Sr2H8Cl4O4 | 13.396 | 10 | −143.14479 |  | 0.2036 |
| VASP | r2scan+rvv10 | 600 | Sr2H8Cl4O4 | 13.045 | 8 | −143.21582 | 0.021 | 0.0157 |
| VASP | r2scan+rvv10 | 600 | Sr2H8Cl4O4 | 13.045 | 32 | −143.21600 | −0.026 | 0.0167 |
| VASP | r2scan+rvv10 (spin) | 500 | Rb2Ca2Cl6 | 30.206 | 5 | −115.77562 |  | 0.0219 |
| VASP | r2scan+rvv10 | 600 | Rb2Ca2Cl6 | 29.417 | 5 | −115.81587 | 0.030 | 0.0047 |
| VASP | r2scan+rvv10 | 600 | Rb2Ca2Cl6 | 29.417 | 12 | −115.81620 | 0.081 | 0.0048 |
| VASP | r2scan+rvv10 (spin) | 500 | Ca2H8Cl4O4 | 12.286 | 10 | −126.77260 |  | 0.1882 |
| VASP | r2scan+rvv10 | 600 | Ca2H8Cl4O4 | 11.953 | 8 | −126.85274 | 0.028 | 0.0081 |
| VASP | r2scan+rvv10 | 600 | Ca2H8Cl4O4 | 11.953 | 32 | −126.85310 | −0.030 | 0.0078 |
| VASP | r2scan+rvv10 (spin) | 500 | Cl8H8O4Sr4 | 16.731 | 8 | −222.75207 |  | 0.1644 |
| VASP | r2scan+rvv10 | 600 | Cl8H8O4Sr4 | 16.306 | 6 | −222.84019 | 0.035 | 0.0218 |
| VASP | r2scan+rvv10 | 600 | Cl8H8O4Sr4 | 16.306 | 18 | −222.84408 | 0.034 | 0.0212 |
